# A search for the easiest sulfiding for S1: Mg5Sb4S2O9

Its self-consistent runs, the preliminary ones and those for corrections included. Energies and band edges depend on the cutoff and k-points, and different programs and functionals share no zero
| Program | Functional | Cutoff (eV) | Cell | Å³/atom | k-points | Energy (eV) | Pressure (GPa) | Largest force (eV/Å) |
| --- | --- | --- | --- | --- | --- | --- | --- | --- |
| VASP | r2scan+rvv10 (spin) | 500 | Mg1O1 | 9.263 | 16 | −15.89598 |  | 0.0000 |
| VASP | r2scan+rvv10 | 600 | Mg1O1 | 9.173 | 16 | −15.89379 | 0.041 | 0.0000 |
| VASP | r2scan+rvv10 | 600 | Mg1O1 | 9.173 | 47 | −15.89402 | 0.042 | 0.0000 |
| VASP | r2scan+rvv10 (spin) | 500 | Sb8S12 | 25.811 | 8 | −302.90917 |  | 0.1090 |
| VASP | r2scan+rvv10 | 600 | Sb8S12 | 24.870 | 4 | −302.88710 | −0.017 | 0.0060 |
| VASP | r2scan+rvv10 | 600 | Sb8S12 | 24.870 | 15 | −302.95019 | 0.027 | 0.0529 |
| VASP | r2scan+rvv10 (spin) | 500 | Mg4Sb8O16 | 15.413 | 6 | −365.61494 |  | 0.0663 |
| VASP | r2scan+rvv10 | 600 | Mg4Sb8O16 | 15.085 | 5 | −365.66373 | −0.012 | 0.0119 |
| VASP | r2scan+rvv10 | 600 | Mg4Sb8O16 | 15.085 | 12 | −365.66683 | −0.024 | 0.0087 |
| VASP | r2scan+rvv10 | 600 | S1H2 | 650.000 | 1 | −14.82476 | −0.001 | 0.0001 |
| VASP | r2scan+rvv10 | 600 | S1H2 | 650.000 | 1 | −14.82476 | −0.001 | 0.0002 |
| VASP | r2scan+rvv10 | 600 | O1H2 | 650.000 | 1 | −15.06425 | −0.002 | 0.0013 |
| VASP | r2scan+rvv10 | 600 | O1H2 | 650.000 | 1 | −15.06427 | −0.002 | 0.0012 |
